# Excerpts of the magnetic runs: Be3V3Cu2IO12 (part 3 of 3)

These runs are our DFT code's, and start from VASP's structure. Unless another functional is named they are based on r²SCAN, with a Hubbard U where the polymorph has one.

The nominal charges in Be3V3Cu2IO12 are Be +2, V +5, Cu +2, I -1 and O -2.

Occupation-matrix control in r²SCAN+U, polymorph S6, Cu with 9 electrons on two of the cell's four Cu ions, over which the whole cell's energy is shared, while the others start as they last ended: 5 of 5 starts converged (the shell has 5 high-spin fillings), and the lowest 5 are listed
start                                  above lowest (eV an ion)  gap (eV)  moments (μB)
↑ z2 xz yz x2-y2 xy, ↓ z2 xz yz xy     0.0000                    1.49      Cu |m| 0.00 to 0.72
↑ z2 xz yz x2-y2 xy, ↓ xz yz x2-y2 xy  0.0000                    1.49      Cu |m| 0.00 to 0.72
↑ z2 xz yz x2-y2 xy, ↓ z2 xz yz x2-y2  0.0000                    1.49      Cu |m| 0.00 to 0.72
↑ z2 xz yz x2-y2 xy, ↓ z2 xz x2-y2 xy  0.0000                    1.49      Cu |m| 0.00 to 0.72
↑ z2 xz yz x2-y2 xy, ↓ z2 yz x2-y2 xy  1.7674                    0.41      Cu |m| 0.00 to 0.86

Our DFT code, U-ramping in r²SCAN+U, polymorph S6 (some columns)
ramp step   1: up U = 0.0000 eV  F+E_penalty+E_count = -73317.50104240 eV  (n_scf = 31, accepted)
ramp step   2: up U = 0.2500 eV  F+E_penalty+E_count = -73317.33990014 eV  (n_scf = 13, accepted)
ramp step   3: up U = 0.5000 eV  F+E_penalty+E_count = -73317.18112588 eV  (n_scf = 12, accepted)
ramp step   4: up U = 1.0000 eV  F+E_penalty+E_count = -73316.87044626 eV  (n_scf = 13, accepted)
ramp step   5: up U = 1.5000 eV  F+E_penalty+E_count = -73316.56857655 eV  (n_scf = 13, accepted)
ramp step   6: up U = 2.2500 eV  F+E_penalty+E_count = -73316.13149980 eV  (n_scf = 14, accepted)
ramp step   7: up U = 3.0000 eV  F+E_penalty+E_count = -73315.71238012 eV  (n_scf = 13, accepted)
ramp step   8: up U = 3.7500 eV  F+E_penalty+E_count = -73315.31034661 eV  (n_scf = 14, accepted)
ramp step   9: up U = 4.5000 eV  F+E_penalty+E_count = -73314.92466653 eV  (n_scf = 14, accepted)
ramp step  10: up U = 5.2500 eV  F+E_penalty+E_count = -73314.55472250 eV  (n_scf = 15, accepted)
ramp step  11: up U = 5.9500 eV  F+E_penalty+E_count = -73314.22318439 eV  (n_scf = 15, accepted)

The routes to the ground state at that U, polymorph S6. Each is named for its start, which the run is free to leave. The fillings tried have the nominal charge's count of electrons, or one within an electron of it. Where none of them beat the state that the search began with, an element's lowest filling is that state's
route                          E (eV)        gap (eV)  moments (μB)
lowest of all                  -73314.22318  1.494     Cu +0.00,+0.72,+0.00,+0.72
each element's lowest filling  -73314.22318  1.494     Cu +0.00,+0.72,+0.00,+0.72
Our code's search              -73314.22318  1.494     Cu +0.00,+0.72,+0.00,+0.72
U-ramping                      -73314.22318  1.494     Cu +0.00,+0.72,+0.00,+0.72

The state that goes on, after relaxation of the cell and atoms in r²SCAN+U+D4, polymorph S6
state      atoms  volume (Å³ an atom)  space group  E (eV)        gap (eV)  moments (μB)
filling 1  42     15.347               P1           -73317.33734  1.755     Cu +0.00,+0.72,+0.00,+0.72

The primitive cell to which the supercells and wavevectors below refer, and its spins, polymorph S6
a =   8.2997   0.0510  -0.0129  (Å; length 8.300)
b =  -0.1203   8.5440   0.0525  (Å; length 8.545)
c =  -0.3503  -0.3476   9.0871  (Å; length 9.101)
element  fractional position   moment (μB)
Cu       0.2582 0.2283 0.7510  +0.72
Cu       0.7572 0.7256 0.2595  +0.72

Collinear spin orders in r²SCAN+U, polymorph S6: the lowest 14 of 22, each against parallel spins in its own supercell (rows of the matrix on the primitive cell)
supercell    spins  above parallel (meV a primitive cell)  gap (eV)
100/010/002  uddu   -0.127                                 1.77
101/011/002  uudd   -0.117                                 1.77
100/020/001  uudd   -0.093                                 1.76
200/010/001  uddu   -0.091                                 1.76
110/020/001  uudd   -0.087                                 1.76
100/010/001  ud     -0.072                                 1.76
101/010/002  uddu   -0.054                                 1.77
100/011/002  uddu   -0.037                                 1.77
100/010/002  uuud   -0.036                                 1.76
200/010/001  uuud   -0.036                                 1.76
100/020/001  uuud   -0.036                                 1.76
110/020/001  uuud   -0.035                                 1.76
100/011/002  uuud   -0.035                                 1.76
101/010/002  uuud   -0.035                                 1.76

The order that is called the lowest from here on, polymorph S6
uddu in 100/010/002

Heisenberg fit, E = −Σ J s·s′ over pairs of unit spins within 11.62 Å, polymorph S6: 22 orders, rms energy 0.060 meV, rms miss of an order that is left out 0.031 meV
pair   distance (Å)  pairs a cell  J (meV)  error (meV)
Cu–Cu  7.26–7.26     1             0.000    0.005
Cu–Cu  7.32–7.32     1             0.005    0.005
Cu–Cu  7.44–7.44     1             -0.015   0.005
Cu–Cu  7.49–7.49     1             -0.040   0.005
Cu–Cu  7.55–7.55     1             -0.001   0.005
Cu–Cu  7.57–7.59     2             0.009    0.004
Cu–Cu  7.73–7.73     1             -0.000   0.005
Cu–Cu  8.30–8.30     2             -0.001   0.003
Cu–Cu  8.54–8.55     2             -0.000   0.002
Cu–Cu  9.10–9.10     2             0.000    0.002

Our DFT code, HSE06, polymorph S6, the lowest order, run in supercell 100/010/002
Crystal: 84 atoms, lattice volume = 1289.122 Å³
Magnetization: 0.0000 μB (344.0000 up, 344.0000 down)
Absolute magnetization: 4.6715 μB (∫|ρ↑−ρ↓|, with the PAW one-centre terms)
E sigma→0 (E₀):  -146388.190606 eV

Our DFT code, HSE06, polymorph S6, a rival (ud in 100/010/001), run in supercell 100/010/002
Crystal: 84 atoms, lattice volume = 1289.122 Å³
Magnetization: 0.0000 μB (344.0000 up, 344.0000 down)
Absolute magnetization: 4.6713 μB (∫|ρ↑−ρ↓|, with the PAW one-centre terms)
E sigma→0 (E₀):  -146388.190527 eV

That rival above the lowest order, polymorph S6. It is the closest among the orders that fit one supercell with the lowest, kept their moments before the hybrid and differ from it in the fitted pairs' alignments. The hybrid's difference is rounded to a hundredth of a meV
functional  meV a primitive cell
r²SCAN+U    0.055
HSE06       0.040
other orders that lie below that rival in r²SCAN+U and weren't run in HSE06: 4, the nearest within 0.011 meV of the lowest

No Monte Carlo for polymorph S6, as the fit doesn't determine the couplings: the orders' rms energy is under a tenth of a meV
range of the orders' energies, a spin, over k_B (K): 1.07

The lowest order after its own relaxation in r²SCAN+U+D4, polymorph S6. A supercell has its own k-mesh, so this energy doesn't compare with the primitive cell's
state         atoms  volume (Å³ an atom)  space group  E (eV)         gap (eV)  moments (μB)
lowest order  84     15.347               P1           -146634.67494  1.77      Cu +0.00,+0.72,+0.00,-0.72,-0.00,-0.72,-0.00,+0.72



Our DFT code, the lowest of the runs with spin–orbit coupling, polymorph S6. Fully relativistic potentials give this energy a zero of its own.
  R²SCAN+U gives a shell that isn't half full too little orbital moment, in an f shell by several times, so its orbital and total
  moments here are unreliable
Magnetization: |M| = 0.0000 μB,  M = (+0.0000, -0.0000, +0.0000) μB
E sigma→0 (E₀):  -146555.463896 eV
--- Hubbard shell moments (per corrected site; Tr N in electrons; μ in μ_B) ---
  shell 0 (Cu): Tr N=9.8971  μ_S=(+0.0002, +0.0002, +0.0007)  μ_L=(-0.0000, +0.0000, +0.0001)  μ=(+0.0002, +0.0002, +0.0007)
  shell 1 (Cu): Tr N=9.2518  μ_S=(+0.2239, +0.1837, +0.6097)  μ_L=(+0.0127, +0.0088, +0.0278)  μ=(+0.2366, +0.1926, +0.6375)
  shell 2 (Cu): Tr N=9.8971  μ_S=(+0.0000, -0.0000, -0.0000)  μ_L=(+0.0000, +0.0000, -0.0000)  μ=(+0.0000, +0.0000, -0.0000)
  shell 3 (Cu): Tr N=9.2538  μ_S=(-0.2229, -0.1830, -0.6071)  μ_L=(-0.0107, -0.0084, -0.0260)  μ=(-0.2336, -0.1913, -0.6331)
  shell 4 (Cu): Tr N=9.8971  μ_S=(-0.0002, -0.0002, -0.0007)  μ_L=(+0.0000, -0.0000, -0.0001)  μ=(-0.0002, -0.0002, -0.0007)
  (the other shells' lines are left out)

Our DFT code, high-frequency dielectric tensor by linear response in HSE06, polymorph S6, and the hybrid's share of exact exchange
  3.125   -0.028   -0.158
 -0.028    3.233    0.178
 -0.158    0.178    3.889
3 / trace = 3 / 10.246 = 0.293
Our DFT code warned that the k-mesh looks too coarse for this response.

On the structure relaxed in r2SCAN+EpsX+D4, polymorph S6 (84 atoms, P1, 15.293 Å³ an atom). The gaps are between the points of a coarse k-mesh, and so are upper limits
method and order                E (eV)         gap (eV)  net moment (μB)  moments (μB)
r2SCAN+EpsX+D4, lowest order    -146570.52295  3.564     0.0              Cu +0.00,+0.79,+0.00,-0.78,-0.00,-0.79,-0.00,+0.78
r2SCAN+EpsX+D4, parallel spins  -146570.52288  3.555     4.0              Cu +0.00,+0.79,+0.00,+0.78,+0.00,+0.79,+0.00,+0.78
HSE06+D4, lowest order          -146401.06195  2.197     0.0              Cu +0.00,+0.73,-0.00,-0.73,-0.00,-0.73,+0.00,+0.73

The lowest order's own cell after that relaxation, and its moments over 0.3 μB, polymorph S6
a =   8.3372   0.0291  -0.0071  (Å; length 8.337)
b =  -0.1429   8.4795   0.0128  (Å; length 8.481)
c =  -0.6887  -0.7722  18.1688  (Å; length 18.198)
element  fractional position   moment (μB)
Cu       0.2567 0.2357 0.3749  +0.79
Cu       0.7554 0.7278 0.1295  -0.78
Cu       0.2567 0.2357 0.8749  -0.79
Cu       0.7554 0.7278 0.6295  +0.78

Starting structure, polymorph S7, as r²SCAN+rVV10 relaxed it
atoms  volume (Å³ an atom)
42     13.779

Our DFT code, linear response in r²SCAN+U, polymorph S7, in a first state, with U in = Cu 4.0 eV, cell repeated 1×1×1
Crystal: 42 atoms, lattice volume = 578.730 Å³
Cu (atom 36 and its equivalents): n₀ = 9.3403, χ₀ = -0.1238 eV⁻¹, χ = -0.0867 eV⁻¹, U = 3.454 eV
Cu (atom 37 and its equivalents): n₀ = 9.3356, χ₀ = -0.1214 eV⁻¹, χ = -0.0859 eV⁻¹, U = 3.401 eV
Cu (atom 38 and its equivalents): n₀ = 9.3618, χ₀ = -0.1512 eV⁻¹, χ = -0.0969 eV⁻¹, U = 3.699 eV
Cu (atom 39 and its equivalents): n₀ = 9.3257, χ₀ = -0.1222 eV⁻¹, χ = -0.0860 eV⁻¹, U = 3.437 eV

Our DFT code, linear response in r²SCAN+U, polymorph S7, in the lowest state of the search below, with U in = Cu 3.5 eV, cell repeated 1×1×1
Crystal: 42 atoms, lattice volume = 578.730 Å³
Cu (atom 36 and its equivalents): n₀ = 9.3447, χ₀ = -0.1263 eV⁻¹, χ = -0.0876 eV⁻¹, U = 3.503 eV
Cu (atom 37 and its equivalents): n₀ = 9.3401, χ₀ = -0.1239 eV⁻¹, χ = -0.0868 eV⁻¹, U = 3.449 eV
Cu (atom 38 and its equivalents): n₀ = 9.3670, χ₀ = -0.1544 eV⁻¹, χ = -0.0978 eV⁻¹, U = 3.743 eV
Cu (atom 39 and its equivalents): n₀ = 9.3306, χ₀ = -0.1254 eV⁻¹, χ = -0.0871 eV⁻¹, U = 3.502 eV

U by element, polymorph S7. The U used comes from the state before the last search, as the mean over that element's sites, and the last column is how far it moves when recalculated in that search's lowest state
element  U used (eV)  from             change (eV)
Cu       3.5          linear response  0.05

Occupation-matrix control in r²SCAN+U, polymorph S7, Cu with 9 electrons: 5 of 5 starts converged, and the lowest 5 end within 1 meV an ion of each other
above lowest (eV an ion)  gap (eV)  moments (μB)
0.0000                    0.73      Cu |m| 0.58 to 0.64 I +0.16,+0.17

Our DFT code, U-ramping in r²SCAN+U, polymorph S7 (some columns)
ramp step   1: up U = 0.0000 eV  F+E_penalty+E_count = -73317.76820654 eV  (n_scf = 28, accepted)
ramp step   2: up U = 0.2500 eV  F+E_penalty+E_count = -73317.59737767 eV  (n_scf = 12, accepted)
ramp step   3: up U = 0.5000 eV  F+E_penalty+E_count = -73317.42833059 eV  (n_scf = 12, accepted)
ramp step   4: up U = 1.0000 eV  F+E_penalty+E_count = -73317.09519136 eV  (n_scf = 13, accepted)
ramp step   5: up U = 1.5000 eV  F+E_penalty+E_count = -73316.76811460 eV  (n_scf = 14, accepted)
ramp step   6: up U = 2.2500 eV  F+E_penalty+E_count = -73316.28774557 eV  (n_scf = 16, accepted)
ramp step   7: up U = 3.0000 eV  F+E_penalty+E_count = -73315.81856117 eV  (n_scf = 16, accepted)
ramp step   8: up U = 3.5000 eV  F+E_penalty+E_count = -73315.51156535 eV  (n_scf = 16, accepted)

The routes to the ground state at that U, polymorph S7. Each is named for its start, which the run is free to leave. The fillings tried have the nominal charge's count of electrons, or one within an electron of it. Where none of them beat the state that the search began with, an element's lowest filling is that state's
route                          E (eV)        gap (eV)  moments (μB)
lowest of all                  -73315.51157  0.737     Cu +0.63,+0.63,+0.58,+0.64 I +0.16,+0.17
each element's lowest filling  -73315.51156  0.738     Cu +0.63,+0.63,+0.58,+0.64 I +0.16,+0.17
Our code's search              -73315.51156  0.737     Cu +0.63,+0.63,+0.58,+0.64 I +0.16,+0.17
U-ramping                      -73315.51157  0.737     Cu +0.63,+0.63,+0.58,+0.64 I +0.16,+0.17

The state that goes on, after relaxation of the cell and atoms in r²SCAN+U+D4, polymorph S7
state      atoms  volume (Å³ an atom)  space group  E (eV)        gap (eV)  moments (μB)
filling 1  42     13.872               P1           -73318.63763  0.743     Cu +0.63,+0.64,+0.58,+0.64 I +0.16,+0.16

The primitive cell to which the supercells and wavevectors below refer, and its spins, polymorph S7
a =   7.9157   0.0058   0.0022  (Å; length 7.916)
b =  -0.2547   8.0073  -0.0051  (Å; length 8.011)
c =  -0.0583  -0.2051   9.1920  (Å; length 9.194)
element  fractional position   moment (μB)
Cu       0.8663 0.2281 0.8428  +0.63
Cu       0.1145 0.7987 0.8338  +0.64
Cu       0.2803 0.3105 0.2949  +0.58
Cu       0.7146 0.6374 0.3349  +0.64

Collinear spin orders in r²SCAN+U, polymorph S7: the lowest 14 of 35, each against parallel spins in its own supercell (rows of the matrix on the primitive cell)
supercell    spins     above parallel (meV a primitive cell)  gap (eV)
100/011/002  udddduuu  -1.478                                 0.76
110/020/001  uudddduu  -1.428                                 0.78
100/020/001  uduududd  -1.351                                 0.76
101/011/002  uuuudddd  -0.918                                 0.78
100/020/001  udddduuu  -0.234                                 0.77
100/010/002  uudddduu  -0.197                                 0.75
100/010/001  uudd      0.120                                  0.76
101/011/002  uudddduu  0.139                                  0.78
101/010/002  udddduuu  1.073                                  0.78
101/011/002  uuuddddu  4.801                                  0.82
110/020/001  uududdud  5.362                                  0.81
100/010/002  udddduuu  5.625                                  0.75
100/010/001  uduu      5.988                                  0.75
100/010/001  uddd      6.068                                  0.75

The order that is called the lowest from here on, polymorph S7
udddduuu in 100/011/002

Heisenberg fit, E = −Σ J s·s′ over pairs of unit spins within 7.0 Å, polymorph S7: 35 orders, rms energy 8.067 meV, rms miss of an order that is left out 0.529 meV
pair   distance (Å)  pairs a cell  J (meV)  error (meV)
Cu–Cu  4.01–4.01     1             3.329    0.086
Cu–Cu  4.27–4.27     1             3.382    0.090
Cu–Cu  4.92–4.92     1             -0.377   0.091
Cu–Cu  5.27–5.29     2             0.329    0.060
Cu–Cu  5.66–5.68     2             -0.040   0.056
Cu–Cu  5.75–5.75     1             -0.218   0.085
Cu–Cu  5.90–5.94     2             -0.032   0.054
Cu–Cu  6.00–6.00     1             -0.023   0.080
Cu–Cu  6.06–6.06     1             -0.001   0.080
Cu–Cu  6.29–6.29     1             -0.126   0.079
Cu–Cu  6.41–6.41     1             0.050    0.072
Cu–Cu  6.50–6.50     1             -0.042   0.073
Cu–Cu  6.61–6.65     2             -0.007   0.052
Cu–Cu  6.71–6.76     2             -0.022   0.048
Cu–Cu  6.77–6.78     2             0.005    0.053
Cu–Cu  6.88–6.92     2             0.029    0.050

Our DFT code, HSE06, polymorph S7, the lowest order, run in supercell 100/011/002
Crystal: 84 atoms, lattice volume = 1165.238 Å³
Magnetization: 0.0000 μB (344.0000 up, 344.0000 down)
Absolute magnetization: 8.7894 μB (∫|ρ↑−ρ↓|, with the PAW one-centre terms)
E sigma→0 (E₀):  -146388.365524 eV

Our DFT code, HSE06, polymorph S7, a rival (uuuu in 100/010/001), run in supercell 100/011/002
Crystal: 84 atoms, lattice volume = 1165.238 Å³
Magnetization: 8.0000 μB (348.0000 up, 340.0000 down)
Absolute magnetization: 8.8399 μB (∫|ρ↑−ρ↓|, with the PAW one-centre terms)
E sigma→0 (E₀):  -146388.363237 eV


Classical Monte Carlo on the fitted couplings, without anisotropy, polymorph S7. The order parameter m is the root of the spins' share in their strongest wavevector, and the other columns are the largest cell's. χ is from the net moment's mean square with nothing subtracted, so in a cell with a net moment it grows with the cell
T (K)  m, 256 spins  m, 1152 spins  m, 3200 spins  C (k_B a spin)  χ (μB/T a spin)  net moment / saturation  wavevector
0.64   0.809         0.809          0.862          1.12            0.0374           0.008                    0 0.5 0
0.85   0.785         0.657          0.786          1.17            0.0375           0.010                    0 0.5 0
1.13   0.608         0.585          0.740          1.02            0.0371           0.011                    0 0.5 0
1.5    0.573         0.534          0.628          1.20            0.0399           0.013                    0 0.5 0
1.99   0.585         0.379          0.390          1.64            0.0407           0.016                    0 0.5 0.125
2.46   0.447         0.287          0.222          1.17            0.0449           0.018                    0 0.5 0.125
3.26   0.322         0.184          0.117          0.95            0.0412           0.020                    0 0.5 0.125
4.33   0.280         0.151          0.099          0.78            0.0335           0.021                    0.1 0.5 0.125

Peaks in that Monte Carlo, polymorph S7
spins  peak of m's variance (K)  maximum of smoothed C (K)  its height (k_B a spin)
256    0.74                      1.99                       1.29
1152   1.0                       2.29                       1.39
3200   2.03                      2                          1.49
peak of m's variance for 8 sets of couplings drawn from the fit's errors, each cooled through half as many temperatures, 256 spins (K): 3.29, 1.35, 2.79, 2.31, 1.75, 2.61, 2.53, 3.62
their standard deviation (K): 0.75
m at the lowest temperature (0.339 K), from the smallest cell to the largest: 0.921, 0.920, 0.883
the largest cell's strongest wavevector at the 27 temperatures below the peak: 0 0.5 0 at 25; 0 0.5 0.125 at 2
its highest m there: 0.901

The lowest order after its own relaxation in r²SCAN+U+D4, polymorph S7. A supercell has its own k-mesh, so this energy doesn't compare with the primitive cell's
state         atoms  volume (Å³ an atom)  space group  E (eV)         gap (eV)  moments (μB)
lowest order  84     13.872               P1           -146637.27936  0.759     Cu +0.63,-0.64,-0.58,-0.64,-0.63,+0.64,+0.58,+0.64 I -0.16,-0.16,+0.16,+0.16



Our DFT code, the lowest of the runs with spin–orbit coupling, polymorph S7. Fully relativistic potentials give this energy a zero of its own.
  R²SCAN+U gives a shell that isn't half full too little orbital moment, in an f shell by several times, so its orbital and total
  moments here are unreliable
Magnetization: |M| = 0.0000 μB,  M = (-0.0000, -0.0000, -0.0000) μB
E sigma→0 (E₀):  -146557.574211 eV
--- Hubbard shell moments (per corrected site; Tr N in electrons; μ in μ_B) ---
  shell 0 (Cu): Tr N=9.3507  μ_S=(-0.2331, +0.0240, +0.5267)  μ_L=(-0.0153, +0.0181, +0.0504)  μ=(-0.2484, +0.0421, +0.5771)
  shell 1 (Cu): Tr N=9.3461  μ_S=(+0.2336, -0.0200, -0.5350)  μ_L=(+0.0013, +0.0011, -0.0442)  μ=(+0.2350, -0.0190, -0.5792)
  shell 2 (Cu): Tr N=9.3785  μ_S=(+0.2219, -0.0185, -0.4966)  μ_L=(+0.0212, -0.0136, -0.0465)  μ=(+0.2431, -0.0321, -0.5431)
  shell 3 (Cu): Tr N=9.3358  μ_S=(+0.2361, -0.0241, -0.5416)  μ_L=(+0.0120, +0.0010, -0.0498)  μ=(+0.2481, -0.0231, -0.5914)
  shell 4 (Cu): Tr N=9.3507  μ_S=(+0.2331, -0.0240, -0.5267)  μ_L=(+0.0153, -0.0181, -0.0504)  μ=(+0.2484, -0.0421, -0.5771)
  (the other shells' lines are left out)



Our DFT code, high-frequency dielectric tensor by linear response in HSE06, polymorph S7, and the hybrid's share of exact exchange
  3.814    0.098    0.089
  0.098    3.872    0.003
  0.089    0.003    3.655
3 / trace = 3 / 11.340 = 0.265
Our DFT code warned that the k-mesh looks too coarse for this response.

On the structure relaxed in r2SCAN+EpsX+D4, polymorph S7 (84 atoms, P1, 13.689 Å³ an atom). The gaps are between the points of a coarse k-mesh, and so are upper limits
method and order                E (eV)         gap (eV)  net moment (μB)  moments (μB)
r2SCAN+EpsX+D4, lowest order    -146578.62731  3.275     0.0              Cu +0.76,-0.76,-0.74,-0.77,-0.76,+0.76,+0.74,+0.77 I -0.11,-0.10,+0.11,+0.10
r2SCAN+EpsX+D4, parallel spins  -146578.62591  3.259     8.0              Cu +0.76,+0.76,+0.74,+0.77,+0.76,+0.76,+0.74,+0.77 I +0.11,+0.10,+0.11,+0.10
HSE06+D4, lowest order          -146401.86164  1.875     0.0              Cu +0.69,-0.70,-0.66,-0.71,-0.69,+0.70,+0.66,+0.71 I -0.14,-0.13,+0.14,+0.13

The lowest order's own cell after that relaxation, and its moments over 0.3 μB, polymorph S7
a =   7.8749   0.0006   0.0075  (Å; length 7.875)
b =  -0.3103   7.8037   9.1342  (Å; length 12.018)
c =   0.2071  -8.1902   9.1245  (Å; length 12.263)
element  fractional position   moment (μB)
Cu       0.8646 0.5363 0.3087  +0.76
Cu       0.1162 0.8165 0.0181  -0.76
Cu       0.2786 0.3021 0.9933  -0.73
Cu       0.7150 0.4889 0.8485  -0.77
Cu       0.8646 0.0363 0.8087  -0.76
Cu       0.1162 0.3165 0.5181  +0.76
Cu       0.2786 0.8021 0.4933  +0.73
Cu       0.7150 0.9889 0.3485  +0.77

Starting structure, polymorph S9, as r²SCAN+rVV10 relaxed it
atoms  volume (Å³ an atom)
42     14.299

Our DFT code, linear response in r²SCAN+U, polymorph S9, in a first state, with U in = Cu 4.0 eV, cell repeated 1×1×1
Crystal: 42 atoms, lattice volume = 600.553 Å³
Cu (atom 36 and its equivalents): n₀ = 9.3600, χ₀ = -0.1216 eV⁻¹, χ = -0.0850 eV⁻¹, U = 3.537 eV
Cu (atom 37 and its equivalents): n₀ = 9.2771, χ₀ = -0.0898 eV⁻¹, χ = -0.0698 eV⁻¹, U = 3.203 eV
Cu (atom 38 and its equivalents): n₀ = 9.3668, χ₀ = -0.1254 eV⁻¹, χ = -0.0874 eV⁻¹, U = 3.473 eV
Cu (atom 39 and its equivalents): n₀ = 9.3830, χ₀ = -0.1335 eV⁻¹, χ = -0.0903 eV⁻¹, U = 3.583 eV

Our DFT code, linear response in r²SCAN+U, polymorph S9, in the lowest state of the search below, with U in = Cu 3.45 eV, cell repeated 1×1×1
Crystal: 42 atoms, lattice volume = 600.553 Å³
Cu (atom 36 and its equivalents): n₀ = 9.3630, χ₀ = -0.1235 eV⁻¹, χ = -0.0857 eV⁻¹, U = 3.572 eV
Cu (atom 37 and its equivalents): n₀ = 9.2808, χ₀ = -0.0922 eV⁻¹, χ = -0.0708 eV⁻¹, U = 3.266 eV
Cu (atom 38 and its equivalents): n₀ = 9.3699, χ₀ = -0.1274 eV⁻¹, χ = -0.0880 eV⁻¹, U = 3.509 eV
Cu (atom 39 and its equivalents): n₀ = 9.3869, χ₀ = -0.1363 eV⁻¹, χ = -0.0910 eV⁻¹, U = 3.656 eV

U by element, polymorph S9. The U used comes from the state before the last search, as the mean over that element's sites, and the last column is how far it moves when recalculated in that search's lowest state
element  U used (eV)  from             change (eV)
Cu       3.45         linear response  0.05

Occupation-matrix control in r²SCAN+U, polymorph S9, Cu with 9 electrons: 5 of 5 starts converged, and the lowest 5 end within 1 meV an ion of each other
above lowest (eV an ion)  gap (eV)  moments (μB)
0.0000                    1.22      Cu |m| 0.59 to 0.67 I +0.17,+0.14

Our DFT code, U-ramping in r²SCAN+U, polymorph S9 (some columns)
ramp step   1: up U = 0.0000 eV  F+E_penalty+E_count = -73317.83356329 eV  (n_scf = 25, accepted)
ramp step   2: up U = 0.2500 eV  F+E_penalty+E_count = -73317.66547507 eV  (n_scf = 11, accepted)
ramp step   3: up U = 0.5000 eV  F+E_penalty+E_count = -73317.49874486 eV  (n_scf = 11, accepted)
ramp step   4: up U = 1.0000 eV  F+E_penalty+E_count = -73317.16915050 eV  (n_scf = 13, accepted)
ramp step   5: up U = 1.5000 eV  F+E_penalty+E_count = -73316.84440614 eV  (n_scf = 13, accepted)
ramp step   6: up U = 2.2500 eV  F+E_penalty+E_count = -73316.36571106 eV  (n_scf = 13, accepted)
ramp step   7: up U = 3.0000 eV  F+E_penalty+E_count = -73315.89639192 eV  (n_scf = 14, accepted)
ramp step   8: up U = 3.4500 eV  F+E_penalty+E_count = -73315.61903939 eV  (n_scf = 13, accepted)

The routes to the ground state at that U, polymorph S9. Each is named for its start, which the run is free to leave. The fillings tried have the nominal charge's count of electrons, or one within an electron of it. Where none of them beat the state that the search began with, an element's lowest filling is that state's
route                          E (eV)        gap (eV)  moments (μB)
lowest of all                  -73315.61904  1.217     Cu +0.60,+0.67,+0.61,+0.59 I +0.17,+0.14
each element's lowest filling  -73315.61903  1.219     Cu +0.60,+0.67,+0.61,+0.59 I +0.17,+0.14
Our code's search              -73315.61904  1.217     Cu +0.60,+0.67,+0.61,+0.59 I +0.17,+0.14
U-ramping                      -73315.61904  1.217     Cu +0.60,+0.67,+0.61,+0.59 I +0.17,+0.14

The state that goes on, after relaxation of the cell and atoms in r²SCAN+U+D4, polymorph S9
state      atoms  volume (Å³ an atom)  space group  E (eV)        gap (eV)  moments (μB)
filling 1  42     14.364               P1           -73318.64091  1.189     Cu +0.61,+0.67,+0.61,+0.59 I +0.16,+0.13

The primitive cell to which the supercells and wavevectors below refer, and its spins, polymorph S9
a =   7.8842  -0.0097  -0.0024  (Å; length 7.884)
b =   0.0009   8.5467  -0.0110  (Å; length 8.547)
c =   0.0570   0.1443   8.9527  (Å; length 8.954)
element  fractional position   moment (μB)
Cu       0.8779 0.2253 0.8571  +0.61
Cu       0.2466 0.7487 0.7489  +0.67
Cu       0.4015 0.6506 0.2559  +0.61
Cu       0.7379 0.2397 0.2415  +0.59

Collinear spin orders in r²SCAN+U, polymorph S9: the lowest 14 of 34, each against parallel spins in its own supercell (rows of the matrix on the primitive cell)
supercell    spins     above parallel (meV a primitive cell)  gap (eV)
101/010/002  udddduuu  -2.079                                 1.24
100/011/002  uudddduu  -1.592                                 1.23
100/020/001  uuuudddd  -0.982                                 1.21
101/010/002  uudddduu  -0.928                                 1.24
100/011/002  udddduuu  -0.918                                 1.24
100/010/002  uudddduu  -0.845                                 1.21
101/011/002  udddduuu  -0.266                                 1.23
200/010/001  uduududd  -0.161                                 1.22
101/011/002  uudddduu  0.882                                  1.23
110/020/001  uduududd  1.493                                  1.22
100/010/001  uduu      2.706                                  1.20
100/010/001  uudd      7.093                                  1.21
100/010/001  uddd      7.481                                  1.21
101/011/002  uduududd  7.857                                  1.23

The order that is called the lowest from here on, polymorph S9
udddduuu in 101/010/002

Heisenberg fit, E = −Σ J s·s′ over pairs of unit spins within 7.0 Å, polymorph S9: 34 orders, rms energy 10.827 meV, rms miss of an order that is left out 1.495 meV
pair   distance (Å)  pairs a cell  J (meV)         error (meV)
Cu–Cu  3.61–3.61     1             3.785           0.189
Cu–Cu  4.41–4.41     1             4.949           0.185
Cu–Cu  4.66–4.66     1             0.128           0.176
Cu–Cu  4.77–4.77     1             0.184           0.180
Cu–Cu  5.11–5.11     1             -0.128          0.174
Cu–Cu  5.40–5.40     1             0.560           0.179
Cu–Cu  5.63–5.63     1             -0.171          0.173
Cu–Cu  5.69–5.69     1             0.113           0.169
Cu–Cu  6.30–6.30     1             -0.059          0.153
Cu–Cu  6.35–6.35     1             0.158           0.152
Cu–Cu  6.51–6.51     1             -0.049          0.137
Cu–Cu  6.60–6.60     1             -0.263          0.137
Cu–Cu  6.76–6.76     1             not determined

Our DFT code, HSE06, polymorph S9, the lowest order, run in supercell 101/010/002
Crystal: 84 atoms, lattice volume = 1206.570 Å³
Magnetization: 0.0000 μB (344.0000 up, 344.0000 down)
Absolute magnetization: 8.9077 μB (∫|ρ↑−ρ↓|, with the PAW one-centre terms)
E sigma→0 (E₀):  -146388.822025 eV

Our DFT code, HSE06, polymorph S9, a rival (uudddduu in 101/010/002), run in supercell 101/010/002
Crystal: 84 atoms, lattice volume = 1206.570 Å³
Magnetization: 0.0000 μB (344.0000 up, 344.0000 down)
Absolute magnetization: 8.9253 μB (∫|ρ↑−ρ↓|, with the PAW one-centre terms)
E sigma→0 (E₀):  -146388.820544 eV

That rival above the lowest order, polymorph S9. It is the closest among the orders that fit one supercell with the lowest, kept their moments before the hybrid and differ from it in the fitted pairs' alignments. The hybrid's difference is rounded to a hundredth of a meV
functional  meV a primitive cell
r²SCAN+U    1.151
HSE06       0.740
other orders that lie below that rival in r²SCAN+U and weren't run in HSE06: 2, the nearest within 0.487 meV of the lowest

Classical Monte Carlo on the fitted couplings, without anisotropy, polymorph S9. Those that aren't determined keep the damped fit's own values. The order parameter m is the root of the spins' share in their strongest wavevector, and the other columns are the largest cell's. χ is from the net moment's mean square with nothing subtracted, so in a cell with a net moment it grows with the cell
T (K)  m, 256 spins  m, 1152 spins  m, 4000 spins  C (k_B a spin)  χ (μB/T a spin)  net moment / saturation  wavevector
0.868  0.789         0.789          0.786          1.05            0.0638           0.012                    0.5 0 0.5
1.15   0.731         0.745          0.727          1.03            0.0588           0.013                    0.5 0 0.5
1.53   0.693         0.669          0.655          1.27            0.048            0.013                    0.5 0 0.5
2      0.573         0.538          0.533          1.19            0.0494           0.016                    0.5 0 0.5
2.51   0.464         0.374          0.260          1.05            0.054            0.018                    0.5 0 0.5
3.33   0.352         0.195          0.119          0.80            0.0454           0.019                    0.5 0.1 0.5
4.42   0.288         0.159          0.098          0.72            0.031            0.018                    0.5 0.1 0.5
5.46   0.271         0.145          0.087          0.62            0.0272           0.019                    0.5 0.1 0.5

Peaks in that Monte Carlo, polymorph S9
spins  peak of m's variance (K)  maximum of smoothed C (K)  its height (k_B a spin)
256    2.5                       2.34                       1.06
1152   2.72                      2.34                       1.06
4000   2.7                       1.53                       1.14
peak of m's variance for 8 sets of couplings drawn from the fit's errors, each cooled through half as many temperatures, 256 spins (K): 1.52, 2.65, 3.23, 2.61, 2.12, 2.47, 1.64, 4.86
their standard deviation (K): 1.06
m at the lowest temperature (0.702 K), from the smallest cell to the largest: 0.830, 0.824, 0.821
the largest cell's strongest wavevector at the 21 temperatures below the peak: 0.5 0 0.5 at 21
its highest m there: 0.821

The lowest order after its own relaxation in r²SCAN+U+D4, polymorph S9. A supercell has its own k-mesh, so this energy doesn't compare with the primitive cell's
state         atoms  volume (Å³ an atom)  space group  E (eV)         gap (eV)  moments (μB)
lowest order  84     14.364               P1           -146637.28715  1.238     Cu +0.61,-0.67,-0.60,-0.59,-0.61,+0.67,+0.60,+0.59 I -0.16,-0.13,+0.16,+0.13



Our DFT code, the lowest of the runs with spin–orbit coupling, polymorph S9. Fully relativistic potentials give this energy a zero of its own.
  R²SCAN+U gives a shell that isn't half full too little orbital moment, in an f shell by several times, so its orbital and total
  moments here are unreliable
Magnetization: |M| = 0.0000 μB,  M = (+0.0000, +0.0000, -0.0000) μB
E sigma→0 (E₀):  -146557.753461 eV
--- Hubbard shell moments (per corrected site; Tr N in electrons; μ in μ_B) ---
  shell 0 (Cu): Tr N=9.3699  μ_S=(-0.3088, +0.3602, -0.2860)  μ_L=(-0.0196, +0.0311, -0.0110)  μ=(-0.3284, +0.3914, -0.2969)
  shell 1 (Cu): Tr N=9.2810  μ_S=(+0.3499, -0.4079, +0.3217)  μ_L=(+0.0305, -0.0293, -0.0010)  μ=(+0.3804, -0.4372, +0.3207)
  shell 2 (Cu): Tr N=9.3788  μ_S=(+0.3076, -0.3576, +0.2840)  μ_L=(+0.0163, -0.0069, +0.0248)  μ=(+0.3239, -0.3645, +0.3088)
  shell 3 (Cu): Tr N=9.3979  μ_S=(+0.2998, -0.3486, +0.2723)  μ_L=(+0.0214, -0.0091, -0.0143)  μ=(+0.3212, -0.3577, +0.2581)
  shell 4 (Cu): Tr N=9.3699  μ_S=(+0.3088, -0.3602, +0.2860)  μ_L=(+0.0196, -0.0311, +0.0110)  μ=(+0.3284, -0.3914, +0.2969)
  (the other shells' lines are left out)



Our DFT code, high-frequency dielectric tensor by linear response in HSE06, polymorph S9, and the hybrid's share of exact exchange
  3.542   -0.197   -0.017
 -0.197    3.538   -0.062
 -0.017   -0.062    3.724
3 / trace = 3 / 10.804 = 0.278
Our DFT code warned that the k-mesh looks too coarse for this response.

On the structure relaxed in r2SCAN+EpsX+D4, polymorph S9 (84 atoms, P1, 14.133 Å³ an atom). The gaps are between the points of a coarse k-mesh, and so are upper limits
method and order                E (eV)         gap (eV)  net moment (μB)  moments (μB)
r2SCAN+EpsX+D4, lowest order    -146575.83816  3.775     0.0              Cu +0.74,-0.77,-0.75,-0.76,-0.74,+0.77,+0.75,+0.76
r2SCAN+EpsX+D4, parallel spins  -146575.83822  3.753     8.0              Cu +0.74,+0.77,+0.75,+0.76,+0.74,+0.77,+0.75,+0.76
HSE06+D4, lowest order          -146401.88322  2.207     0.0              Cu +0.67,-0.72,-0.68,-0.68,-0.67,+0.72,+0.68,+0.68 I -0.12,-0.10,+0.12,+0.10

The lowest order's own cell after that relaxation, and its moments over 0.3 μB, polymorph S9
a =  -0.0616   8.5045  -0.0350  (Å; length 8.505)
b =  -7.8058   0.1852   8.8998  (Å; length 11.839)
c =   7.8986   0.0506   8.8785  (Å; length 11.884)
element  fractional position   moment (μB)
Cu       0.2255 0.9895 0.8673  +0.74
Cu       0.7494 0.2519 0.4977  -0.77
Cu       0.6492 0.9289 0.3282  -0.74
Cu       0.2373 0.7480 0.4911  -0.76
Cu       0.2255 0.4895 0.3674  -0.74
Cu       0.7494 0.7519 0.9977  +0.77
Cu       0.6492 0.4289 0.8282  +0.74
Cu       0.2373 0.2480 0.9911  +0.76
